# A pull to the peak of the stress for F1-1: K2Ti3Al4SN8

Its self-consistent runs, the preliminary ones and those for corrections included. Energies and band edges depend on the cutoff and k-points, and different programs and functionals share no zero
| Program | Functional | Cutoff (eV) | Cell | Å³/atom | k-points | Energy (eV) | Pressure (GPa) | Largest force (eV/Å) |
| --- | --- | --- | --- | --- | --- | --- | --- | --- |
| Our DFT code | r2scan+rvv10 | 500 | K4Al8Ti6N16S2 | 13.773 | 32 | −33526.10749 | 0.002 | 0.0040 |
| Our DFT code | r2scan+rvv10 | 500 | K4Al8Ti6N16S2 | 13.773 | 73 | −33526.10526 | 0.003 | 0.0133 |
| Our DFT code | r2scan+rvv10 | 500 | K4Al8Ti6N16S2 | 13.833 | 48 | −33526.07068 | −0.758 | 0.0018 |
| Our DFT code | r2scan+rvv10 | 500 | K4Al8Ti6N16S2 | 13.998 | 48 | −33526.04953 | −1.679 | 0.0020 |
| Our DFT code | r2scan+rvv10 | 500 | K4Al8Ti6N16S2 | 13.940 | 48 | −33526.02863 | −1.829 | 0.0005 |
| Our DFT code | r2scan+rvv10 | 500 | K4Al8Ti6N16S2 | 13.832 | 48 | −33526.06446 | −0.754 | 0.0016 |
| Our DFT code | r2scan+rvv10 | 500 | K4Al8Ti6N16S2 | 13.843 | 48 | −33526.07116 | −0.774 | 0.0009 |
| Our DFT code | r2scan+rvv10 | 500 | K4Al8Ti6N16S2 | 14.047 | 48 | −33525.57946 | −2.756 | 0.0012 |
| Our DFT code | r2scan+rvv10 | 500 | K4Al8Ti6N16S2 | 14.044 | 48 | −33525.57996 | −2.725 | 0.0005 |
| Our DFT code | r2scan+rvv10 | 500 | K4Al8Ti6N16S2 | 14.295 | 48 | −33524.14845 | −4.654 | 0.0081 |
| Our DFT code | r2scan+rvv10 | 500 | K4Al8Ti6N16S2 | 14.353 | 48 | −33524.15452 | −5.149 | 0.0064 |
| Our DFT code | r2scan+rvv10 | 500 | K4Al8Ti6N16S2 | 14.646 | 48 | −33521.96710 | −6.955 | 0.0078 |
| Our DFT code | r2scan+rvv10 | 500 | K4Al8Ti6N16S2 | 14.663 | 48 | −33521.96997 | −7.138 | 0.0076 |
| Our DFT code | r2scan+rvv10 | 500 | K4Al8Ti6N16S2 | 14.958 | 48 | −33519.29288 | −7.546 | 0.0031 |
| Our DFT code | r2scan+rvv10 | 500 | K4Al8Ti6N16S2 | 14.999 | 48 | −33519.31535 | −8.018 | 0.0080 |
| Our DFT code | r2scan+rvv10 | 500 | K4Al8Ti6N16S2 | 15.322 | 48 | −33516.97778 | −6.093 | 0.0060 |
| Our DFT code | r2scan+rvv10 | 500 | K4Al8Ti6N16S2 | 15.448 | 48 | −33517.06070 | −6.640 | 0.0069 |
| Our DFT code | r2scan+rvv10 | 500 | K4Al8Ti6N16S2 | 15.511 | 48 | −33517.06605 | −6.814 | 0.0057 |
| Our DFT code | r2scan+rvv10 | 500 | K4Al8Ti6N16S2 | 15.552 | 48 | −33517.06707 | −6.910 | 0.0063 |
| Our DFT code | r2scan+rvv10 | 500 | K4Al8Ti6N16S2 | 14.832 | 48 | −33520.67697 | −7.567 | 0.0081 |
| Our DFT code | r2scan+rvv10 | 500 | K4Al8Ti6N16S2 | 15.276 | 48 | −33517.88515 | −8.733 | 0.0044 |
| Our DFT code | r2scan+rvv10 | 500 | K4Al8Ti6N16S2 | 15.198 | 48 | −33517.89845 | −8.382 | 0.0076 |
| Our DFT code | r2scan+rvv10 | 500 | K4Al8Ti6N16S2 | 15.098 | 48 | −33518.61231 | −8.241 | 0.0018 |
| Our DFT code | r2scan+rvv10 | 500 | K4Al8Ti6N16S2 | 15.375 | 48 | −33517.64815 | −6.427 | 0.0106 |
| Our DFT code | r2scan+rvv10 | 500 | K4Al8Ti6N16S2 | 15.456 | 48 | −33517.66757 | −6.797 | 0.0043 |
